# A search for the first reaction for S1: MnAsTe4F

Its self-consistent runs, the preliminary ones and those for corrections included. Energies and band edges depend on the cutoff and k-points, and different programs and functionals share no zero
| Program | Functional | Cutoff (eV) | Cell | Å³/atom | k-points | Energy (eV) | Pressure (GPa) | Largest force (eV/Å) |
| --- | --- | --- | --- | --- | --- | --- | --- | --- |
| VASP | r2scan+rvv10 (spin) | 500 | Te6As4 | 30.894 | 9 | −208.63854 |  | 0.1947 |
| VASP | r2scan+rvv10 | 600 | Te6As4 | 29.605 | 9 | −208.73645 | −0.020 | 0.0151 |
| VASP | r2scan+rvv10 | 600 | Te6As4 | 29.605 | 29 | −208.77343 | −0.001 | 0.0974 |
| VASP | r2scan+rvv10 (spin) | 500 | Mn1Te2 | 28.590 | 12 | −67.66886 |  | 0.1102 |
| VASP | r2scan+rvv10 (spin) | 600 | Mn1Te2 | 26.371 | 24 | −67.75947 | −0.021 | 0.0014 |
| VASP | r2scan+rvv10 (spin) | 600 | Mn1Te2 | 26.341 | 24 | −67.75934 | −0.006 | 0.0045 |
| VASP | r2scan+rvv10 (spin) | 500 | Mn2Te4 | 26.341 | 78 | −135.31860 |  | 0.0930 |
| VASP | r2scan+rvv10 (spin) | 500 | Mn1Te2 | 26.341 | 65 | −67.76427 |  | 0.0198 |
| VASP | r2scan+rvv10 (spin) | 500 | Mn1Te2 | 26.341 | 50 | −67.76738 |  | 0.0297 |
| VASP | r2scan+rvv10 (spin) | 500 | Mn2Te4 | 26.341 | 25 | −135.35837 |  | 0.1748 |
| VASP | r2scan+rvv10 (spin) | 500 | Mn2Te4 | 26.341 | 66 | −135.28787 |  | 0.0666 |
| VASP | r2scan+rvv10 (spin) | 600 | Mn1Te2 | 26.341 | 173 | −67.77096 | 0.084 | 0.0044 |
| VASP | r2scan+rvv10 (spin) | 500 | Mn1Te2 | 28.590 | 40 | −67.71774 |  | 0.1965 |
| VASP | r2scan+rvv10 (spin) | 500 | Mn2Te4 | 28.590 | 78 | −135.26511 |  | 0.1144 |
| VASP | r2scan+rvv10 (spin) | 500 | Mn1Te2 | 28.590 | 65 | −67.71572 |  | 0.1742 |
| VASP | r2scan+rvv10 (spin) | 500 | Te1Mn1F2 | 21.337 | 10 | −54.59274 |  | 0.1096 |
| VASP | r2scan+rvv10 (spin) | 600 | Te1Mn1F2 | 20.417 | 14 | −54.68551 | 0.010 | 0.0028 |
| VASP | r2scan+rvv10 (spin) | 500 | Te2Mn2F4 | 20.417 | 31 | −109.35763 |  | 0.0177 |
| VASP | r2scan+rvv10 (spin) | 500 | Te1Mn1F2 | 20.417 | 28 | −54.68816 |  | 0.0008 |
| VASP | r2scan+rvv10 (spin) | 500 | Te1Mn1F2 | 20.417 | 21 | −54.67830 |  | 0.0007 |
| VASP | r2scan+rvv10 (spin) | 500 | Te2Mn2F4 | 20.417 | 14 | −109.37866 |  | 0.0117 |
| VASP | r2scan+rvv10 (spin) | 600 | Te1Mn1F2 | 20.417 | 160 | −54.66231 | 0.278 | 0.0032 |
| VASP | r2scan+rvv10 (spin) | 500 | Te1Mn1F1 | 21.511 | 13 | −48.25996 |  | 0.0753 |
| VASP | r2scan+rvv10 (spin) | 600 | Te1Mn1F1 | 20.163 | 28 | −48.33670 | −0.048 | 0.0054 |
| VASP | r2scan+rvv10 (spin) | 600 | Te1Mn1F1 | 20.076 | 24 | −48.37193 | 0.004 | 0.0092 |
| VASP | r2scan+rvv10 (spin) | 500 | Te2Mn2F2 | 20.076 | 86 | −96.71466 |  | 0.0775 |
| VASP | r2scan+rvv10 (spin) | 500 | Te1Mn1F1 | 20.076 | 69 | −48.35582 |  | 0.0443 |
| VASP | r2scan+rvv10 (spin) | 500 | Te1Mn1F1 | 20.076 | 54 | −48.34782 |  | 0.0445 |
| VASP | r2scan+rvv10 (spin) | 500 | Te2Mn2F2 | 20.076 | 27 | −96.70219 |  | 0.0545 |
| VASP | r2scan+rvv10 (spin) | 500 | Te2Mn2F2 | 20.076 | 92 | −96.71463 |  | 0.0662 |
| VASP | r2scan+rvv10 (spin) | 500 | Te4Mn4F4 | 20.076 | 49 | −193.27560 |  | 0.1136 |
| VASP | r2scan+rvv10 (spin) | 600 | Te2Mn2F2 | 19.985 | 22 | −96.79231 | 0.032 | 0.0029 |
| VASP | r2scan+rvv10 (spin) | 600 | Te2Mn2F2 | 19.985 | 112 | −96.79501 | 0.062 | 0.0182 |
| VASP | r2scan+rvv10 (spin) | 500 | Te1Mn1F1 | 21.511 | 50 | −48.29878 |  | 0.1389 |
| VASP | r2scan+rvv10 (spin) | 500 | Te2Mn2F2 | 21.511 | 78 | −96.65507 |  | 0.0660 |
| VASP | r2scan+rvv10 (spin) | 500 | Te1Mn1F1 | 21.511 | 58 | −48.31128 |  | 0.0370 |
| VASP | r2scan+rvv10 (spin) | 600 | Te2Mn2F2 | 19.527 | 21 | −96.81198 | −0.013 | 0.0303 |
| VASP | r2scan+rvv10 (spin) | 600 | Te2Mn2F2 | 19.453 | 26 | −96.83683 | 0.029 | 0.0064 |
| VASP | r2scan+rvv10 (spin) | 500 | Mn2F4 | 13.054 | 12 | −60.77166 |  | 0.0052 |
| VASP | r2scan+rvv10 (spin) | 600 | Mn2F4 | 12.962 | 12 | −60.76404 | −0.040 | 0.0031 |
| VASP | r2scan+rvv10 (spin) | 500 | Mn2F4 | 12.962 | 12 | −60.83609 |  | 0.0489 |
| VASP | r2scan+rvv10 (spin) | 500 | Mn2F4 | 12.962 | 12 | −60.77121 |  | 0.0065 |
| VASP | r2scan+rvv10 (spin) | 500 | Mn4F8 | 12.962 | 6 | −121.60784 |  | 0.0743 |
| VASP | r2scan+rvv10 (spin) | 500 | Mn4F8 | 12.962 | 14 | −121.60605 |  | 0.0508 |
| VASP | r2scan+rvv10 (spin) | 500 | Mn2F4 | 12.962 | 16 | −60.77453 |  | 0.0072 |
| VASP | r2scan+rvv10 (spin) | 500 | Mn4F8 | 12.962 | 9 | −121.54481 |  | 0.0379 |
| VASP | r2scan+rvv10 (spin) | 500 | Mn2F4 | 12.962 | 15 | −60.77092 |  | 0.0069 |
| VASP | r2scan+rvv10 (spin) | 600 | Mn2F4 | 12.962 | 36 | −60.82879 | −0.723 | 0.0454 |
| VASP | r2scan+rvv10 (spin) | 500 | As8Pt4 | 18.189 | 4 | −325.84425 |  | 0.0699 |
| VASP | r2scan+rvv10 | 600 | As8Pt4 | 17.919 | 4 | −325.89857 | 0.001 | 0.0031 |
| VASP | r2scan+rvv10 | 600 | As8Pt4 | 17.919 | 15 | −325.99090 | −0.013 | 0.0764 |
| VASP | r2scan+rvv10 | 600 | As8Pt4 | 17.919 | 11 | −325.98759 | 0.009 | 0.0871 |
